# Thermal conductivity of the lattice: V2Fe5Te2S8, polymorph S604

The nominal charges in V2Fe5Te2S8 are V +5, Fe +2, Te -2 and S -2.

Thermal conductivity of the lattice of polymorph S604, from three-phonon and isotope scattering in the learned potential (phono3py, relaxation times, with the terms between branches)
| T (K) | Mean over directions (W/(m K)) | Share from coherence between branches |
| --- | --- | --- |
| 100 | 3.18 | 13% |
| 200 | 1.88 | 28% |
| 300 | 1.45 | 38% |
| 600 | 0.981 | 54% |
| 900 | 0.802 | 63% |

At 300 K, in W/(m K)
| Mean | Error bar | Along a | Along b | Along c | Mean with 30 nm grains |
| --- | --- | --- | --- | --- | --- |
| 1.45 | ±0.04 | 1.51 | 2.25 | 0.590 | 1.26 |

Sources of the error bar of S604, added in quadrature
| Source | Arithmetic | Change (W/(m K)) |
| --- | --- | --- |
| Mesh, carried on to an endless one | (1.446 − 1.428)/(∛(252/60) − 1) | 0.029 |
| Range of the constants | 1.398 − 1.428 | −0.030 |

Diffusivity κ/C and effusivity √(κC) of S604, from the mean conductivity and the harmonic heat capacity
| T (K) | κ (W/(m K)) | C (MJ/(m³ K)) | Diffusivity (mm²/s) | Effusivity (W √s/(m² K)) |
| --- | --- | --- | --- | --- |
| 100 | 3.18 | 1.35 | 2.35 | 2070 |
| 300 | 1.45 | 2.14 | 0.675 | 1760 |
| 600 | 0.981 | 2.27 | 0.432 | 1490 |

The modes of S604 at 300 K, with medians weighted by the heat carried as particles
| Median frequency (THz) | Speed (km/s) | Lifetime (ps) | Mean free path (nm) |
| --- | --- | --- | --- |
| 2.0 | 2.26 | 1.6 | 4.7 |

Anharmonicity of S604
| T (K) | Width ÷ frequency, capped at 100%, mean by heat capacity | Heat capacity in overdamped modes | Anharmonic share of the rms force |
| --- | --- | --- | --- |
| 100 | 2.2% | 0.0% | 21% |
| 300 | 6.1% | 0.1% | 31% |
| 600 | 11.6% | 1.1% | 47% |

Limits and warnings
The bar is the mean's alone, and covers the mesh and the range of the third-order constants, but those constants weren't tested against DFT for S604. It doesn't cover the harmonic supercell's size, four-phonon scattering, the shift of frequencies with temperature or defects, which may matter more.
Along the cell's longest repeat S604 conducts 0.581 W/(m K) at 300 K on the main mesh, and 0.351 on the coarser one. The main mesh is fine along that line and coarse across it, which can overstate the sound waves that run that way. So that value and the anisotropy aren't converged.
The formula for the coherence counts beating within one layer, chain or molecular unit as flow, even where no force joins that unit to the next. So it can overstate the conductivity across weak bonds, and with it the mean, which the bar doesn't cover.
This is the lattice's part alone. If it is a metal, as in the DFT that relaxed it, the electrons carry heat too and scatter the phonons, and both are left out.
With the force constants interpolated between the supercell's own wave vectors, S604 has imaginary modes down to 2.02i THz, which are left out of any sum that meets them. At q = (1/5, −4/15, −4/15) in the conventional cell's reciprocal axes, interpolation gives 2.02i THz, and a supercell that holds that wave vector gives 2.01i THz. So the structure may distort when cold, and values that hang on the lowest modes are unsure.
The potential has no spins, so magnetic order, its heat capacity and its coupling to the lattice are left out.
In S604 47% of the rms force at 600 K isn't harmonic, so its values at that temperature and above are rough.
No separate long-range electric term is added to the phonons, so the splitting of longitudinal from transverse optical modes is missing at Γ and rough near it.
The values are for a perfect crystal, and assume that the phase survives at each temperature.

Wall time and hardware
The test of anharmonicity, the third-order constants and phono3py's three runs, in the learned potential, for S604 (34 atoms in the cell): 2,540 s on one H100 and 20 CPU cores, both shared with up to five other calculations.


Relaxed in the learned potential, S604 has the same structure as S693 and S651, with no atom over 0.01 Å from its counterpart. So
  these values are that one structure's, and can't tell those polymorphs apart.

Further known sources of error: the mesh of k-points or wave vectors.